# Thermal conductivity of the lattice: Fr3Pd5, polymorph S10

The DFT runs are in VASP (r²SCAN+rVV10).

Fr3Pd5 is treated as an alloy, with no charges.

Thermal conductivity of the lattice of polymorph S10, from three-phonon and isotope scattering in PET-MAD (phono3py, relaxation times, with the terms between branches)
| T (K) | Mean over directions (W/(m K)) | Share from coherence between branches |
| --- | --- | --- |
| 100 | 0.542 | 26% |
| 200 | 0.410 | 34% |
| 300 | 0.322 | 40% |
| 600 | 0.208 | 52% |
| 900 | 0.160 | 58% |

At 300 K, in W/(m K)
| Mean | Error bar | Along a | Along b | Along c | Mean with 30 nm grains |
| --- | --- | --- | --- | --- | --- |
| 0.322 | ±0.015 | 0.453 | 0.0810 | 0.444 | 0.313 |

Sources of the error bar of S10, added in quadrature
| Source | Arithmetic | Change (W/(m K)) |
| --- | --- | --- |
| Mesh | 0.324 − 0.322 | 0.002 |
| Range of the constants | 0.329 − 0.324 | 0.005 |
| The potential against DFT, in the particle part | 0.192 × (1.11²/1.04^3.5 − 1) | 0.014 |
| The potential against DFT, in the coherence | 0.130 × (1/√1.04 − 1) | −0.003 |

Diffusivity κ/C and effusivity √(κC) of S10, from the mean conductivity and the harmonic heat capacity
| T (K) | κ (W/(m K)) | C (MJ/(m³ K)) | Diffusivity (mm²/s) | Effusivity (W √s/(m² K)) |
| --- | --- | --- | --- | --- |
| 100 | 0.542 | 0.953 | 0.569 | 720 |
| 300 | 0.322 | 1.12 | 0.287 | 600 |
| 600 | 0.208 | 1.14 | 0.182 | 490 |

The modes of S10 at 300 K, with medians weighted by the heat carried as particles
| Median frequency (THz) | Speed (km/s) | Lifetime (ps) | Mean free path (nm) |
| --- | --- | --- | --- |
| 4.6 | 1.87 | 0.71 | 1.3 |

Anharmonicity of S10
| T (K) | Width ÷ frequency, capped at 100%, mean by heat capacity | Heat capacity in overdamped modes | Anharmonic share of the rms force |
| --- | --- | --- | --- |
| 100 | 36.0% | 18.0% | 22% |
| 300 | 49.6% | 34.7% | 31% |
| 600 | 59.2% | 44.7% | 40% |

The potential's forces over r²SCAN+rVV10's, in a shaken cell of S10
| Part | Ratio | Rms miss |
| --- | --- | --- |
| Harmonic | 1.04 | 8% |
| Anharmonic | 1.11 | 20% |

Limits and warnings
The bar is the mean's alone, and covers the mesh and the range of the third-order constants, and the potential's difference from DFT. It doesn't cover the harmonic supercell's size, four-phonon scattering, the shift of frequencies with temperature or defects, which may matter more.
In S10 the modes' widths at 300 K average 50% of their frequencies, counting none as over 100%, and modes wider than their frequency hold 34.7% of the heat capacity. The theory takes the widths to be small, so the value is far rougher than its bar.
This is the lattice's part alone. If it is a metal, as in the DFT that relaxed it, the electrons carry heat too and scatter the phonons, and both are left out.
With the force constants interpolated between the supercell's own wave vectors, S10 has imaginary modes down to 0.26i THz, which are left out of any sum that meets them. At q = (−1/2, −1/2, 1/2) in the conventional cell's reciprocal axes, interpolation gives 0.26i THz, and a supercell that holds that wave vector gives 0.26i THz. So the potential has a weak instability there, and values that hang on the lowest modes are unsure.
In S10 40% of the rms force at 600 K isn't harmonic, so its values at that temperature and above are rough.
For Fr in S10 43% of the rms force isn't harmonic at 300 K, so that element's motion is rough from there.
The values are for a perfect crystal, and assume that the phase survives at each temperature.

Potential
The potential here is PET-MAD (pet-mad-s v1.6.0), an open one that learned r²SCAN and covers these elements. It has no spin–orbit coupling, and no bar covers that. Fr is given a mass of 223.02, and the heat and damage of radioactive decay are left out.

Wall time and hardware
The test of anharmonicity, the third-order constants and phono3py's three runs, in PET-MAD, for S10 (16 atoms in the cell): 569 s on 60 CPU cores, of which the potential used 32.
Three self-consistent points with forces in r²SCAN+rVV10 (VASP, without symmetry), for S10 (16 atoms in the cell): 48 min on 16 CPU cores.


The terms between branches here have Lorentzian lines, which overstate the pairs of modes that lie far apart in frequency. A rough
  test took the modes as damped oscillators instead, with 16 wave vectors, a small supercell and the widths found before. At 300 K
  it lowers the mean conductivity of S10 by 9%, or 47% in the worst direction. So the values with Lorentzians are probably too
  high by about that much, which their bars don't cover.

These values are the first run's, whose Lorentzian lines overstate the terms between branches. Those of the later run, with no
  mesh and with damped oscillators, replace them.

Further known sources of error: the Lorentzian lines, which overstate the terms between branches.